# Local structure and the atoms' vibrations: Na4Li4In5Cu5P6, polymorph S25

The nominal charges in Na4Li4In5Cu5P6 are Na +1, Li +1, In +1, Cu +1 and P -3.

Local structure and the atoms' vibrations of polymorph S25: near contacts, from the learned potential's harmonic phonons
| Pair | Contacts in the primitive cell | Mean length (Å) | Static variance (Å²) | Thermal σ² at 20 K (Å²) | At 300 K | Range of lengths (Å) | Range of σ² at 300 K |
| --- | --- | --- | --- | --- | --- | --- | --- |
| Li–Li | 3 | 2.822 | 0.0063 | 0.0136 | 0.0230 | 2.766 to 2.934 | 0.0229 to 0.0231 |
| Na–Li | 16 | 3.388 | 0.0535 | 0.0132 | 0.0321 | 3.024 to 3.773 | 0.0200 to 0.0469 |
| Li–P | 27 | 2.612 | 0.0080 | 0.0100 | 0.0194 | 2.437 to 2.763 | 0.0120 to 0.0325 |
| Li–Cu from 2.40 Å | 18 | 2.598 | 0.0060 | 0.0086 | 0.0164 | 2.401 to 2.719 | 0.0108 to 0.0209 |
| Li–Cu from 3.02 Å | 2 | 3.021 | 0.0000 | 0.0094 | 0.0236 | 3.021 to 3.021 | 0.0236 to 0.0236 |
| Li–In | 19 | 3.085 | 0.0370 | 0.0102 | 0.0275 | 2.725 to 3.465 | 0.0135 to 0.0496 |
| Na–Na from 3.28 Å | 10 | 3.376 | 0.0041 | 0.0089 | 0.0259 | 3.281 to 3.478 | 0.0247 to 0.0275 |
| Na–Na from 3.94 Å | 10 | 4.016 | 0.0038 | 0.0106 | 0.0360 | 3.940 to 4.193 | 0.0280 to 0.0466 |
| Na–Na from 4.40 Å | 1 | 4.399 | 0.0000 | 0.0099 | 0.0342 | 4.399 to 4.399 | 0.0342 to 0.0342 |
| Na–P | 38 | 3.045 | 0.0214 | 0.0073 | 0.0221 | 2.825 to 3.444 | 0.0130 to 0.0430 |
| Na–Cu | 22 | 3.085 | 0.0255 | 0.0070 | 0.0251 | 2.721 to 3.410 | 0.0125 to 0.0556 |
| Na–In from 3.30 Å | 20 | 3.453 | 0.0122 | 0.0071 | 0.0298 | 3.298 to 3.624 | 0.0154 to 0.0742 |
| Na–In from 3.99 Å | 2 | 3.987 | 0.0000 | 0.0098 | 0.0576 | 3.987 to 3.987 | 0.0576 to 0.0576 |
| Cu–P | 25 | 2.333 | 0.0019 | 0.0031 | 0.0067 | 2.252 to 2.420 | 0.0046 to 0.0105 |
| In–P | 17 | 2.599 | 0.0018 | 0.0027 | 0.0058 | 2.551 to 2.671 | 0.0045 to 0.0085 |
| Cu–Cu from 2.51 Å | 7 | 2.588 | 0.0077 | 0.0037 | 0.0130 | 2.510 to 2.726 | 0.0097 to 0.0178 |
| Cu–Cu from 3.07 Å | 4 | 3.107 | 0.0006 | 0.0065 | 0.0378 | 3.067 to 3.126 | 0.0249 to 0.0648 |
| In–Cu | 15 | 2.946 | 0.0640 | 0.0046 | 0.0270 | 2.609 to 3.414 | 0.0082 to 0.0556 |
| In–In | 11 | 2.974 | 0.0029 | 0.0031 | 0.0170 | 2.843 to 3.054 | 0.0080 to 0.0332 |

The atoms' vibrations in S25, where β is the reduced partition function ratio for a nominal isotope one unit heavier than the element's mean mass
| Element | Kinetic energy at 300 K (meV) | Mean force constant (N/m) | 1000 ln β per mass unit at 300 K | At 600 K |
| --- | --- | --- | --- | --- |
| Li | 46.32 | 44 | 36.75 | 9.52 |
| Na | 40.68 | 35 | 3.07 | 0.78 |
| P | 43.93 | 131 | 6.23 | 1.60 |
| Cu | 40.44 | 86 | 1.00 | 0.25 |
| In | 39.77 | 92 | 0.33 | 0.08 |

Limits and warnings
The motion is harmonic, so the peaks are symmetric. These values have no error bar of their own.
With the force constants interpolated between the supercell's own wave vectors, S25 has imaginary modes down to 0.21i THz, which are left out of any sum that meets them. At q = (0, −1/2, 1/2) in the conventional cell's reciprocal axes, interpolation gives 0.21i THz, and a supercell that holds that wave vector gives 0.20i THz. So the potential has a weak instability there, and values that hang on the lowest modes are unsure.
For In in S25 46% of the rms force isn't harmonic at 600 K, so that element's motion is rough from there.
No separate long-range electric term is added to the phonons, so the splitting of longitudinal from transverse optical modes is missing at Γ and rough near it.
Neutrons are strongly absorbed by natural In, and that absorption is left out.

Wall time and hardware
The phonons, the pair distributions and the neutron spectra together, in the learned potential, for S25 (48 atoms in the cell): 60 s on one H100 and 20 CPU cores, both shared with up to five other calculations.
